# Searches of neighbouring compositions: Zn3Ag2As2O9

DFT here is VASP in r²SCAN+rVV10. “The potential” is a learned interatomic potential.

ZnAgAsO4, as DFT relaxed it:
P-1; a 5.459, b 5.691, c 6.471, α 72.2, β 88.5, γ 63.9
Zn 2i 0.202 0.743 0.210
Ag 2i 0.454 0.969 0.722
As 2i 0.853 0.376 0.270
O 2i 0.930 0.165 0.112
O 2i 0.863 0.592 0.679
O 2i 0.260 0.769 0.506
O 2i 0.416 0.311 0.868
Zn has 5 O at 2.00–2.09 Å; Ag has 6 O at 2.34–2.72 Å; As has 4 O at 1.69–1.71 Å.

The relaxation of ZnAgAsO4 on the coarser k-mesh, printed by the script:
step   energy/eV  volume/Å³  force/(eV/Å)  pressure/GPa  cycles
   1  -146.89043    171.169        0.4026         1.326       8
   2  -146.88051    167.762        0.4065         2.488      14
   3  -146.91586     170.93        0.0632        -0.039      16
   4    -146.917    170.388        0.0207         0.097      13
   5  -146.91696     170.48        0.0181         0.021      12

VASP's OSZICAR for ZnAgAsO4, on the final 5×5×4 k-mesh:
       N       E                     dE             d eps       ncg     rms          rms(c)
DAV:   1    -0.146952568954E+03   -0.14695E+03   -0.29827E+00 13224   0.185E+01    0.191E+00
DAV:   2    -0.146918764724E+03    0.33804E-01   -0.38042E-01 14520   0.152E+01    0.916E-01
DAV:   3    -0.146917833541E+03    0.93118E-03   -0.43880E-02 17288   0.350E+00    0.420E-01
DAV:   4    -0.146917421773E+03    0.41177E-03   -0.41106E-03 15472   0.644E-01    0.141E-01
DAV:   5    -0.146917282583E+03    0.13919E-03   -0.77102E-04 15240   0.249E-01    0.237E-02
DAV:   6    -0.146917290667E+03   -0.80840E-05   -0.71207E-05 15160   0.877E-02    0.138E-02
DAV:   7    -0.146917294515E+03   -0.38486E-05   -0.79678E-06  8184   0.351E-02
   1 F= -.14691729E+03 E0= -.14691729E+03  d E =-.173894E-53

Zn4AgAs3O12, as DFT relaxed it:
C2/c; a 11.029, b 10.673, c 10.012, α 90.0, β 122.2, γ 90.0
Zn 8f 0.158 0.184 0.068
Zn 8f 0.053 0.617 0.958
Ag 4e 0.000 0.973 0.750
As 8f 0.290 0.388 0.370
As 4e 0.000 0.354 0.750
O 8f 0.066 0.791 0.042
O 8f 0.759 0.423 0.002
O 8f 0.859 0.261 0.631
O 8f 0.038 0.447 0.641
O 8f 0.349 0.476 0.835
O 8f 0.151 0.685 0.710
Zn has 5 O at 1.94–2.11 Å; Ag has 4 O at 2.24–2.67 Å; As has 4 O at 1.68–1.70 Å.

The relaxation of Zn4AgAs3O12 on the coarser k-mesh, printed by the script:
step   energy/eV  volume/Å³  force/(eV/Å)  pressure/GPa  cycles
   1   -387.5054    499.865        0.4583         1.208       9
   2  -387.46193    489.929        0.4118         2.513      14
   3  -387.56579    498.755        0.0622        -0.104      15
   4  -387.54711    497.557        0.1225        -0.177      14
   5  -387.57328    497.551        0.0176         0.202      13
   6  -387.57282    498.638        0.0143        -0.109      12

VASP's OSZICAR for Zn4AgAs3O12, on the final 4×4×3 k-mesh:
       N       E                     dE             d eps       ncg     rms          rms(c)
DAV:   1    -0.387681151700E+03   -0.38768E+03   -0.96527E+00 19264   0.280E+01    0.315E+00
DAV:   2    -0.387575230640E+03    0.10592E+00   -0.13218E+00 17688   0.249E+01    0.130E+00
DAV:   3    -0.387584529110E+03   -0.92985E-02   -0.14332E-01 22248   0.424E+00    0.677E-01
DAV:   4    -0.387581639241E+03    0.28899E-02   -0.12577E-02 21528   0.279E+00    0.132E-01
DAV:   5    -0.387582069515E+03   -0.43027E-03   -0.78905E-03 19312   0.122E+00    0.616E-02
DAV:   6    -0.387582169498E+03   -0.99983E-04   -0.13660E-03 17568   0.523E-01    0.328E-02
DAV:   7    -0.387582112529E+03    0.56969E-04   -0.20319E-04 17104   0.239E-01    0.154E-02
DAV:   8    -0.387582123811E+03   -0.11282E-04   -0.57145E-05 12952   0.968E-02
   1 F= -.38758212E+03 E0= -.38758212E+03  d E =-.491278E-69

Zn5Ag2As4O16, as DFT relaxed it:
P-1; a 5.294, b 8.208, c 8.331, α 71.1, β 89.9, γ 78.2
Zn 2i 0.897 0.252 0.205
Zn 1a 0.000 0.000 0.000
Zn 2i 0.378 0.395 0.338
Ag 2i 0.467 0.022 0.713
As 2i 0.888 0.217 0.583
As 2i 0.372 0.305 0.970
O 2i 0.689 0.204 0.034
O 2i 0.224 0.327 0.150
O 2i 0.912 0.021 0.747
O 2i 0.177 0.241 0.507
O 2i 0.708 0.196 0.420
O 2i 0.227 0.175 0.900
O 2i 0.655 0.493 0.171
O 2i 0.710 0.376 0.641
Zn has 5 or 6 O at 1.91–2.18 Å; Ag has 5 O at 2.33–2.69 Å; As has 4 O at 1.65–1.73 Å.

The relaxation of Zn5Ag2As4O16 on the coarser k-mesh, printed by the script:
step   energy/eV  volume/Å³  force/(eV/Å)  pressure/GPa  cycles
   1  -266.82824    337.312        0.4621         1.357       8
   2  -266.82003    330.598        0.4641         2.795      14
   3  -266.88653    334.676        0.0861         0.102      14
   4  -266.88648    334.432        0.0779        -0.032      13
   5  -266.89232     334.45         0.037         0.012      13

VASP's OSZICAR for Zn5Ag2As4O16, on the final 5×3×3 k-mesh:
       N       E                     dE             d eps       ncg     rms          rms(c)
DAV:   1    -0.267004400165E+03   -0.26700E+03   -0.67260E+00 11352   0.338E+01    0.280E+00
DAV:   2    -0.266890609102E+03    0.11379E+00   -0.12593E+00 10928   0.287E+01    0.112E+00
DAV:   3    -0.266899441219E+03   -0.88321E-02   -0.12495E-01 13328   0.423E+00    0.627E-01
DAV:   4    -0.266897343929E+03    0.20973E-02   -0.13632E-02 13136   0.361E+00    0.138E-01
DAV:   5    -0.266897458347E+03   -0.11442E-03   -0.55478E-03 11920   0.147E+00    0.494E-02
DAV:   6    -0.266897517605E+03   -0.59258E-04   -0.76489E-04 12400   0.333E-01    0.204E-02
DAV:   7    -0.266897499461E+03    0.18144E-04   -0.18392E-04  9024   0.308E-01    0.125E-02
DAV:   8    -0.266897498160E+03    0.13011E-05   -0.33577E-05  6968   0.184E-01
   1 F= -.26689750E+03 E0= -.26689750E+03  d E =-.225351E-83

Zn2Ag5As3O12, as DFT relaxed it:
C2; a 8.857, b 5.841, c 11.386, α 90.0, β 106.8, γ 90.0
Zn 4c 0.395 0.650 0.187
Ag 4c 0.379 0.092 0.681
Ag 4c 0.155 0.523 0.587
Ag 2a 0.000 0.666 0.000
As 4c 0.733 0.657 0.134
As 2b 0.500 0.540 0.500
O 4c 0.489 0.709 0.376
O 4c 0.258 0.611 0.010
O 4c 0.169 0.884 0.527
O 4c 0.104 0.810 0.787
O 4c 0.426 0.803 0.853
O 4c 0.761 0.898 0.796
Zn has 5 O at 1.98–2.11 Å; Ag has 4 or 5 O at 2.23–2.69 Å; As has 4 O at 1.68–1.71 Å.

The relaxation of Zn2Ag5As3O12 on the coarser k-mesh, printed by the script:
step   energy/eV  volume/Å³  force/(eV/Å)  pressure/GPa  cycles
   1  -246.38914    282.715        0.4298         1.158      10
   2  -246.37607    277.096        0.4055         2.586      13
   3  -246.42986    282.389        0.0908        -0.229      14
   4  -246.43364    281.499        0.0581         0.118      11
   5  -246.43652    281.937        0.0314         0.059      11

VASP's OSZICAR for Zn2Ag5As3O12, on the final 5×5×2 k-mesh:
       N       E                     dE             d eps       ncg     rms          rms(c)
DAV:   1    -0.246480219605E+03   -0.24648E+03   -0.48097E+00 10536   0.168E+01    0.233E+00
DAV:   2    -0.246448767730E+03    0.31452E-01   -0.57160E-01 13112   0.123E+01    0.123E+00
DAV:   3    -0.246445362957E+03    0.34048E-02   -0.74268E-02 13896   0.346E+00    0.512E-01
DAV:   4    -0.246444498366E+03    0.86459E-03   -0.71033E-03 12584   0.113E+00    0.168E-01
DAV:   5    -0.246444367533E+03    0.13083E-03   -0.16869E-03 13440   0.458E-01    0.332E-02
DAV:   6    -0.246444404133E+03   -0.36600E-04   -0.20796E-04 13760   0.129E-01    0.204E-02
DAV:   7    -0.246444413406E+03   -0.92732E-05   -0.15739E-05  6368   0.484E-02    0.705E-03
DAV:   8    -0.246444409311E+03    0.40956E-05   -0.75448E-06  5608   0.434E-02
   1 F= -.24644441E+03 E0= -.24644441E+03  d E =-.108591E-44

ZnAg2O2, as DFT relaxed it:
P43212; a 5.918, b 5.918, c 7.970, α 90.0, β 90.0, γ 90.0
Zn 4a 0.285 0.285 0.500
Ag 8b 0.503 0.755 0.624
O 8b 0.255 0.617 0.457
Zn has 4 O at 1.94–2.00 Å; Ag has 2 O at 2.14–2.15 Å.

The relaxation of ZnAg2O2 on the coarser k-mesh, printed by the script:
step   energy/eV  volume/Å³  force/(eV/Å)  pressure/GPa  cycles
   1  -245.13557    282.132        0.1088        -0.859       9
   2  -245.16214    278.813         0.023        -0.091      12
   3  -245.16354    278.717        0.0073         0.127      12
   4  -245.16355    279.138        0.0105        -0.044      13

VASP's OSZICAR for ZnAg2O2, on the final 4×4×3 k-mesh:
       N       E                     dE             d eps       ncg     rms          rms(c)
DAV:   1    -0.245292380831E+03   -0.24529E+03   -0.52089E+00  5968   0.339E+01    0.264E+00
DAV:   2    -0.245164340411E+03    0.12804E+00   -0.10157E+00  6072   0.273E+01    0.106E+00
DAV:   3    -0.245171047182E+03   -0.67068E-02   -0.12078E-01  7072   0.482E+00    0.671E-01
DAV:   4    -0.245169615987E+03    0.14312E-02   -0.13421E-02  6384   0.132E+00    0.219E-01
DAV:   5    -0.245169192009E+03    0.42398E-03   -0.21179E-03  6168   0.868E-01    0.498E-02
DAV:   6    -0.245169195323E+03   -0.33132E-05   -0.64859E-04  5848   0.687E-01    0.265E-02
DAV:   7    -0.245169223775E+03   -0.28453E-04   -0.12569E-04  5648   0.769E-02    0.152E-02
DAV:   8    -0.245169214605E+03    0.91705E-05   -0.34212E-05  3224   0.181E-01    0.378E-03
DAV:   9    -0.245169214770E+03   -0.16508E-06   -0.59471E-06  2376   0.311E-02
   1 F= -.24516921E+03 E0= -.24516921E+03  d E =-.852195E-13

Zn3As2O8, as DFT relaxed it:
P21/c; a 6.599, b 8.789, c 10.917, α 90.0, β 93.5, γ 90.0
Zn 4e 0.245 0.148 0.136
Zn 4e 0.618 0.024 0.384
Zn 4e 0.916 0.288 0.424
As 4e 0.416 0.127 0.866
As 4e 0.893 0.060 0.648
O 4e 0.874 0.455 0.302
O 4e 0.476 0.557 0.359
O 4e 0.674 0.504 0.077
O 4e 0.336 0.335 0.217
O 4e 0.077 0.568 0.118
O 4e 0.606 0.247 0.909
O 4e 0.948 0.240 0.609
O 4e 0.215 0.154 0.954
Zn has 5 O at 1.94–2.19 Å; As has 4 O at 1.67–1.71 Å.

The relaxation of Zn3As2O8 on the coarser k-mesh, printed by the script:
step   energy/eV  volume/Å³  force/(eV/Å)  pressure/GPa  cycles
   1  -481.50765    644.582        0.1314        -1.646      10
   2  -481.61238    631.294        0.1257        -0.159      13
   3  -481.57882    629.241        0.1118         0.359      14
   4  -481.62565    631.403        0.0631         0.191      14
   5   -481.6326     631.94        0.0178         0.026      12

VASP's OSZICAR for Zn3As2O8, on the final 4×3×2 k-mesh:
       N       E                     dE             d eps       ncg     rms          rms(c)
DAV:   1    -0.481852063438E+03   -0.48185E+03   -0.12411E+01 10815   0.382E+01    0.360E+00
DAV:   2    -0.481653696485E+03    0.19837E+00   -0.23842E+00 10065   0.313E+01    0.136E+00
DAV:   3    -0.481671346152E+03   -0.17650E-01   -0.26526E-01 11820   0.704E+00    0.737E-01
DAV:   4    -0.481668078480E+03    0.32677E-02   -0.33748E-02 11490   0.458E+00    0.273E-01
DAV:   5    -0.481667712089E+03    0.36639E-03   -0.10611E-02 11010   0.878E-01    0.711E-02
DAV:   6    -0.481668004653E+03   -0.29256E-03   -0.27649E-03  8250   0.936E-01    0.386E-02
DAV:   7    -0.481667950742E+03    0.53911E-04   -0.74642E-04  8955   0.554E-01    0.147E-02
DAV:   8    -0.481667935537E+03    0.15204E-04   -0.12047E-04  8490   0.128E-01
   1 F= -.48166794E+03 E0= -.48166794E+03  d E =-.399561E-36

Ag2O, as DFT relaxed it:
Pn-3m (origin choice 1); a 4.728, b 4.728, c 4.728, α 90.0, β 90.0, γ 90.0
Ag 4c 0.250 0.250 0.750
O 2a 0.000 0.000 0.000
Ag has 2 O at 2.05 Å.

The relaxation of Ag2O on the coarser k-mesh, printed by the script:
step  energy/eV  volume/Å³  force/(eV/Å)  pressure/GPa  cycles
   1  -87.39043    108.098             0        -1.761       8
   2  -87.40432    105.951             0        -0.073      11
   3  -87.40377    105.719             0         0.078      12

VASP's OSZICAR for Ag2O, on the final 5×5×5 k-mesh:
       N       E                     dE             d eps       ncg     rms          rms(c)
DAV:   1    -0.874570152052E+02   -0.87457E+02   -0.18043E+00  1808   0.119E+01    0.171E+00
DAV:   2    -0.874097904775E+02    0.47225E-01   -0.22525E-01  2240   0.455E+00    0.825E-01
DAV:   3    -0.874086762492E+02    0.11142E-02   -0.39558E-03  1776   0.664E-01    0.451E-01
DAV:   4    -0.874074291465E+02    0.12471E-02   -0.25612E-03  2000   0.520E-01    0.476E-02
DAV:   5    -0.874074513337E+02   -0.22187E-04   -0.91729E-05  2048   0.875E-02    0.243E-02
DAV:   6    -0.874074704876E+02   -0.19154E-04   -0.16539E-05  2064   0.292E-02    0.368E-03
DAV:   7    -0.874074700305E+02    0.45709E-06   -0.76176E-07  1040   0.951E-03
   1 F= -.87407470E+02 E0= -.87407470E+02  d E =-.153114E-10

AgAsO3, as DFT relaxed it:
R-3; a 4.891, b 4.891, c 17.083, α 90.0, β 90.0, γ 120.0
Ag 6c 0.000 0.000 0.146
As 6c 0.333 0.667 0.002
O 18f 0.385 0.004 0.061
Ag has 6 O at 2.37–2.64 Å; As has 6 O at 1.83–1.86 Å.

The relaxation of AgAsO3 on the coarser k-mesh, printed by the script:
step   energy/eV  volume/Å³  force/(eV/Å)  pressure/GPa  cycles
   1  -111.05572    119.354        0.0525        -1.405       8
   2  -111.06407    117.964        0.0086         -0.03      11

VASP's OSZICAR for AgAsO3, on the final 6×6×4 k-mesh:
       N       E                     dE             d eps       ncg     rms          rms(c)
DAV:   1    -0.111078133558E+03   -0.11108E+03   -0.24936E+00  9108   0.160E+01    0.158E+00
DAV:   2    -0.111067237562E+03    0.10896E-01   -0.19568E-01 11072   0.544E+00    0.924E-01
DAV:   3    -0.111065434751E+03    0.18028E-02   -0.33240E-02 10676   0.188E+00    0.336E-01
DAV:   4    -0.111065286259E+03    0.14849E-03   -0.71692E-03 11608   0.124E+00    0.137E-01
DAV:   5    -0.111065069705E+03    0.21655E-03   -0.97098E-04 11253   0.460E-01    0.287E-02
DAV:   6    -0.111065087724E+03   -0.18019E-04   -0.11073E-04 10008   0.100E-01    0.212E-02
DAV:   7    -0.111065089055E+03   -0.13313E-05   -0.66903E-06  7042   0.365E-02
   1 F= -.11106509E+03 E0= -.11106509E+03  d E =-.898855E-13

The lowest states of the two searches for ZnAgAsO4, in the potential:
group    atoms  Å³/atom  meV/atom
P-1         14    12.23       0.0
P-1         14    12.22       0.0
P21/c       28    14.92       3.2
P21/c       28    14.91       3.2
P21/c       28    14.08       3.7
P21/c       28    14.08       3.7
P21         28    12.54       6.3
P21/c       28    12.58       7.3
P21/c       28    12.58       7.3
Pna21       28    15.06       7.6
I-4          7    15.10      11.3
P212121     28    12.44      12.3

The lowest of them:
P-1; a 5.478, b 5.652, c 6.500, α 72.2, β 88.3, γ 64.1
Zn 2i 0.200 0.741 0.209
Ag 2i 0.465 0.962 0.728
As 2i 0.850 0.372 0.272
O 2i 0.920 0.161 0.117
O 2i 0.870 0.591 0.685
O 2i 0.259 0.771 0.503
O 2i 0.416 0.317 0.863
Zn has 5 O at 2.00–2.09 Å; Ag has 6 O at 2.34–2.70 Å; As has 4 O at 1.67–1.70 Å.

The lowest states of the two searches for Ag3AsO4, in the potential:
group   atoms  Å³/atom  meV/atom
P-43n      16    14.21       0.0
P-43n      16    14.20       0.0
P1         16    14.21       0.0
Cc         16    14.21       0.0
C2/c       16    14.55       6.8
C2/c       16    14.55       6.8
R3c        16    14.49       8.3
R3c        16    14.49       8.3
Pc         32    14.32       9.5
P21212     16    14.03      12.6
P21212     16    14.02      12.6
Iba2       32    14.02      13.6

The lowest of them:
P-43n; a 6.103, b 6.103, c 6.103, α 90.0, β 90.0, γ 90.0
Ag 6c 0.750 0.500 0.000
As 2a 0.500 0.500 0.500
O 8e 0.160 0.160 0.160
Ag has 4 O at 2.36 Å; As has 4 O at 1.69 Å.

The lowest states of the two searches for ZnAg4As2O8, in the potential:
group  atoms  Å³/atom  meV/atom
P-1       15    13.24       0.0
P-1       15    13.24       0.0
P-1       30    13.67       0.3
P1        30    14.99       3.6
P1        30    14.90       5.0
P1        60    14.37       5.1
P1        30    14.88       5.4
P1        30    13.24       5.8
P1        30    14.84       7.2
C2        15    14.88       8.4
P1        30    13.99      10.0
P1        15    13.23      10.1

The lowest of them:
P-1; a 4.955, b 5.769, c 7.291, α 81.1, β 87.5, γ 74.7
Zn 1a 0.000 0.000 0.000
Ag 2i 0.713 0.556 0.826
Ag 2i 0.854 0.263 0.443
As 2i 0.622 0.847 0.254
O 2i 0.286 0.294 0.531
O 2i 0.716 0.142 0.777
O 2i 0.834 0.704 0.093
O 2i 0.311 0.874 0.794
Zn has 6 O at 2.09–2.17 Å; Ag has 4 or 5 O at 2.28–2.61 Å; As has 4 O at 1.67–1.71 Å.

The lowest states of the two searches for Zn4AgAs3O12, in the potential:
group  atoms  Å³/atom  meV/atom
C2/c      40    12.50       0.0
P1        20    12.40      13.1
P1        20    12.85      17.0
P1        40    12.58      17.9
P1        20    12.34      18.0
P1        20    12.89      18.7
P1        20    14.16      18.8
P1        40    12.43      19.0
P1        20    12.98      23.5
P1        40    13.02      24.0
P1        20    12.46      24.1
P1        20    13.85      24.9

The lowest of them:
C2/c; a 11.023, b 10.699, c 10.048, α 90.0, β 122.5, γ 90.0
Zn 8f 0.658 0.685 0.569
Zn 8f 0.054 0.616 0.462
Ag 4e 0.000 0.966 0.250
As 8f 0.791 0.888 0.869
As 4e 0.500 0.855 0.250
O 8f 0.066 0.791 0.543
O 8f 0.759 0.420 0.504
O 8f 0.359 0.764 0.130
O 8f 0.538 0.948 0.142
O 8f 0.849 0.976 0.337
O 8f 0.652 0.183 0.209
Zn has 5 O at 1.94–2.11 Å; Ag has 4 O at 2.26–2.66 Å; As has 4 O at 1.67–1.69 Å.

The lowest states of the two searches for Zn5Ag2As4O16, in the potential:
group  atoms  Å³/atom  meV/atom
P-1       27    12.49       0.0
P-1       27    12.49       0.0
P1        27    12.86       4.0
P1        54    12.88      12.0
P1        27    13.36      12.3
P1        27    12.94      13.6
P1        27    12.94      13.6
P1        27    13.33      14.0
P1        27    13.33      14.0
P1        27    13.75      15.7
P1        27    13.75      15.7
P1        27    13.11      16.2

The lowest of them:
P-1; a 5.301, b 8.222, c 8.415, α 70.5, β 89.4, γ 77.8
Zn 2i 0.895 0.249 0.207
Zn 1a 0.000 0.000 0.000
Zn 2i 0.377 0.394 0.338
Ag 2i 0.467 0.036 0.723
As 2i 0.889 0.220 0.583
As 2i 0.369 0.306 0.978
O 2i 0.680 0.196 0.043
O 2i 0.221 0.326 0.155
O 2i 0.913 0.025 0.747
O 2i 0.179 0.243 0.513
O 2i 0.714 0.201 0.423
O 2i 0.218 0.183 0.907
O 2i 0.648 0.492 0.161
O 2i 0.709 0.376 0.642
Zn has 5 or 6 O at 1.91–2.20 Å; Ag has 4 O at 2.30–2.49 Å; As has 4 O at 1.64–1.72 Å.

The lowest states of the two searches for Zn2Ag5As3O12, in the potential:
group  atoms  Å³/atom  meV/atom
C2        22    12.85       0.0
C2        22    12.85       0.0
P1        22    13.35       0.8
P1        22    13.35       0.8
P1        44    13.05       1.6
P1        44    13.26       2.1
P1        22    13.20       2.3
P1        22    13.20       2.3
P1        44    13.36       2.6
P1        22    13.02       2.7
P1        22    13.29       3.2
P1        44    13.28       6.0

The lowest of them:
C2; a 8.899, b 5.803, c 11.427, α 90.0, β 106.6, γ 90.0
Zn 4c 0.397 0.650 0.186
Ag 4c 0.378 0.091 0.681
Ag 4c 0.159 0.525 0.588
Ag 2a 0.000 0.654 0.000
As 4c 0.735 0.657 0.134
As 2b 0.500 0.542 0.500
O 4c 0.486 0.712 0.377
O 4c 0.260 0.612 0.009
O 4c 0.165 0.884 0.523
O 4c 0.103 0.808 0.789
O 4c 0.422 0.803 0.850
O 4c 0.758 0.898 0.796
Zn has 5 O at 1.98–2.14 Å; Ag has 4 or 6 O at 2.22–2.82 Å; As has 4 O at 1.67–1.70 Å.

The lowest states of the two searches for ZnAg3AsO5, in the potential:
group  atoms  Å³/atom  meV/atom
Cc        20    14.22       0.0
Cc        20    14.22       0.0
P21       20    14.20       5.8
P21       20    14.20       5.8
P1        20    14.61      10.0
P1        20    14.13      14.0
P1        20    14.12      14.0
P-1       20    13.33      14.6
P21       20    13.90      15.8
P1        20    14.26      16.5
P1        20    14.05      17.0
P1        20    14.23      17.8

The lowest of them:
Cc; a 5.312, b 17.223, c 6.218, α 90.0, β 90.8, γ 90.0
Zn 4a 0.277 0.959 0.327
Ag 4a 0.766 0.060 0.462
Ag 4a 0.781 0.242 0.442
Ag 4a 0.811 0.342 0.918
As 4a 0.774 0.143 0.953
O 4a 0.352 0.276 0.314
O 4a 0.902 0.935 0.328
O 4a 0.897 0.148 0.202
O 4a 0.958 0.366 0.456
O 4a 0.336 0.958 0.024
Zn has 4 O at 1.91–2.04 Å; Ag has 2 or 4 O at 2.10–2.48 Å; As has 4 O at 1.67–1.70 Å.

The lowest states of the two searches for Zn3AgAsO6, in the potential:
group  atoms  Å³/atom  meV/atom
Cc        22    12.83       0.0
Cc        22    12.81       5.1
P1        22    12.98       6.1
Cc        22    12.55      10.7
P1        22    12.46      11.3
P1        22    12.46      11.3
Cc        22    13.04      13.9
P1        22    13.51      14.3
P1        22    12.54      15.4
P1        22    12.74      16.0
P1        22    12.55      17.1
P1        22    12.84      17.7

The lowest of them:
Cc; a 5.662, b 10.472, c 9.531, α 90.0, β 92.6, γ 90.0
Zn 4a 0.349 0.333 0.048
Zn 4a 0.495 0.055 0.089
Zn 4a 0.878 0.307 0.253
Ag 4a 0.875 0.233 0.932
As 4a 0.029 0.031 0.281
O 4a 0.461 0.187 0.951
O 4a 0.534 0.125 0.597
O 4a 0.284 0.103 0.246
O 4a 0.805 0.118 0.205
O 4a 0.540 0.376 0.225
O 4a 0.485 0.484 0.952
Zn has 4 O at 1.90–2.13 Å; Ag has 5 O at 2.32–2.69 Å; As has 4 O at 1.67–1.71 Å.

The lowest states of the two searches for Zn5As2O10, in the potential:
group  atoms  Å³/atom  meV/atom
P-1       34    11.78       0.0
P-1       34    11.78       0.0
P-1       17    11.75       0.3
P-1       17    11.75       0.3
C2/m      17    12.24       9.2
C2/m      17    12.24       9.2
P-1       34    11.97      13.9
P-1       34    12.22      14.1
P-1       34    12.22      14.1
P-1       34    12.00      15.1
P1        51    12.17      16.9
P1        17    11.23      17.9

The lowest of them:
P-1; a 7.490, b 7.730, c 8.295, α 64.6, β 67.8, γ 77.5
Zn 2i 0.164 0.525 0.510
Zn 2i 0.393 0.430 0.830
Zn 2i 0.779 0.756 0.754
Zn 2i 0.656 0.033 0.017
Zn 2i 0.889 0.927 0.333
As 2i 0.562 0.185 0.549
As 2i 0.053 0.688 0.049
O 2i 0.754 0.025 0.547
O 2i 0.525 0.304 0.342
O 2i 0.596 0.826 0.968
O 2i 0.396 0.662 0.372
O 2i 0.851 0.584 0.217
O 2i 0.240 0.524 0.046
O 2i 0.015 0.805 0.839
O 2i 0.087 0.324 0.466
O 2i 0.899 0.156 0.880
O 2i 0.358 0.077 0.712
Zn has 4 or 5 O at 1.93–2.29 Å; As has 4 O at 1.66–1.70 Å.

The lowest states of the two searches for Zn6As2O11, in the potential:
group  atoms  Å³/atom  meV/atom
C2        19    11.95       0.0
P1        38    11.95       2.9
P1        19    11.80       4.4
P1        19    11.97       6.6
P1        19    11.56       9.8
P1        19    11.56       9.8
P1        19    12.22      14.0
P1        19    11.77      16.0
P-1       38    11.90      23.2
P1        19    12.76      23.9
P1        38    11.75      24.9
P1        38    12.11      25.0

The lowest of them:
C2; a 10.370, b 8.120, c 5.602, α 90.0, β 105.8, γ 90.0
Zn 4c 0.101 0.603 0.318
Zn 4c 0.633 0.535 0.248
Zn 4c 0.075 0.339 0.818
As 4c 0.653 0.358 0.771
O 2b 0.000 0.440 0.500
O 4c 0.272 0.369 0.921
O 4c 0.988 0.838 0.735
O 4c 0.692 0.530 0.636
O 4c 0.211 0.693 0.656
O 2a 0.000 0.511 0.000
O 2a 0.000 0.165 0.000
Zn has 4 or 5 O at 1.93–2.18 Å; As has 4 O at 1.67–1.69 Å.

The lowest states of the two searches for ZnAg2O2, in the potential:
group   atoms  Å³/atom  meV/atom
P43212     20    13.98       0.0
P43212     20    13.98       0.0
Pna21      20    14.01      37.0
Pna21      20    14.01      37.0
P1         20    14.24      43.2
P1         20    14.24      43.2
P21/c      20    13.50      44.1
P21/c      20    13.50      44.1
Pc         10    13.74      47.1
Pc         10    13.74      47.1
Fdd2       20    13.69      47.5
Pca21      20    14.27      51.2

The lowest of them:
P43212; a 5.932, b 5.932, c 7.945, α 90.0, β 90.0, γ 90.0
Zn 4a 0.290 0.290 0.000
Ag 8b 0.505 0.755 0.124
O 8b 0.257 0.622 0.958
Zn has 4 O at 1.95–2.00 Å; Ag has 2 O at 2.13 Å.
